# A search for the whole electrode reaction for S2: Sr3V5F26

Its self-consistent runs, the preliminary ones and those for corrections included. Energies and band edges depend on the cutoff and k-points, and different programs and functionals share no zero
| Program | Functional | Cutoff (eV) | Cell | Å³/atom | k-points | Energy (eV) | Pressure (GPa) | Largest force (eV/Å) |
| --- | --- | --- | --- | --- | --- | --- | --- | --- |
| VASP | r2scan+rvv10 (spin) | 500 | V2F8 | 12.833 | 16 | −85.36349 |  | 0.4376 |
| VASP | r2scan+rvv10 (spin) | 600 | V2F8 | 11.940 | 10 | −85.44830 | 0.028 | 0.0085 |
| VASP | r2scan+rvv10 | 500 | V2F8 | 11.940 | 16 | −84.23731 |  | 0.2107 |
| VASP | r2scan+rvv10 (spin) | 500 | V2F8 | 11.940 | 16 | −85.43531 |  | 0.0118 |
| VASP | r2scan+rvv10 (spin) | 500 | V2F8 | 11.940 | 16 | −85.44695 |  | 0.0306 |
| VASP | r2scan+rvv10 (spin) | 500 | V4F16 | 11.940 | 8 | −170.87927 |  | 0.0228 |
| VASP | r2scan+rvv10 (spin) | 500 | V2F8 | 11.940 | 16 | −85.42981 |  | 0.0278 |
| VASP | r2scan+rvv10 (spin) | 500 | V4F16 | 11.940 | 8 | −170.90256 |  | 0.0377 |
| VASP | r2scan+rvv10 (spin) | 500 | V4F16 | 11.940 | 10 | −170.87144 |  | 0.0353 |
| VASP | r2scan+rvv10 (spin) | 500 | V2F8 | 11.940 | 16 | −85.43473 |  | 0.0121 |
| VASP | r2scan+rvv10 (spin) | 600 | V4F16 | 11.940 | 30 | −170.92324 | −0.016 | 0.0388 |
| VASP | r2scan+rvv10 (spin) | 500 | Sr1V1F6 | 12.629 | 12 | −81.25914 |  | 0.1935 |
| VASP | r2scan+rvv10 (spin) | 600 | Sr1V1F6 | 12.429 | 12 | −81.28409 | −0.035 | 0.0107 |
| VASP | r2scan+rvv10 (spin) | 600 | Sr1V1F6 | 12.429 | 60 | −81.28407 | 0.029 | 0.0108 |
| VASP | r2scan+rvv10 | 500 | Sr1V1F6 | 12.429 | 17 | −80.59653 |  | 0.1097 |
| VASP | r2scan+rvv10 (spin) | 500 | Sr1V1F6 | 12.429 | 17 | −81.26892 |  | 0.0099 |
| VASP | r2scan+rvv10 (spin) | 500 | Sr2V2F12 | 12.429 | 10 | −162.53605 |  | 0.0127 |
| VASP | r2scan+rvv10 (spin) | 500 | Sr2V2F12 | 12.429 | 24 | −162.54084 |  | 0.0145 |
| VASP | r2scan+rvv10 (spin) | 500 | Sr1V1F6 | 12.429 | 23 | −81.26947 |  | 0.0100 |
| VASP | r2scan+rvv10 (spin) | 600 | Sr1V1F6 | 12.429 | 38 | −81.28400 | 0.035 | 0.0108 |
| VASP | r2scan+rvv10 (spin) | 500 | Sr1F2 | 16.284 | 10 | −38.01568 |  | 0.0000 |
| VASP | r2scan+rvv10 | 600 | Sr1F2 | 15.960 | 8 | −38.01176 | 0.040 | 0.0000 |
| VASP | r2scan+rvv10 | 600 | Sr1F2 | 15.960 | 22 | −38.01251 | 0.042 | 0.0000 |
| VASP | r2scan+rvv10 (spin) | 500 | Na5V3F12 | 12.074 | 8 | −160.11403 |  | 0.1315 |
| VASP | r2scan+rvv10 (spin) | 600 | Na5V3F12 | 11.881 | 12 | −160.12128 | −0.003 | 0.0230 |
| VASP | r2scan+rvv10 | 500 | Na5V3F12 | 11.881 | 15 | −153.06360 |  | 0.3584 |
| VASP | r2scan+rvv10 (spin) | 500 | Na5V3F12 | 11.881 | 15 | −160.13912 |  | 0.0296 |
| VASP | r2scan+rvv10 (spin) | 500 | Na5V3F12 | 11.881 | 20 | −160.13735 |  | 0.0321 |
| VASP | r2scan+rvv10 (spin) | 500 | Na10V6F24 | 11.881 | 9 | −319.98496 |  | 0.1556 |
| VASP | r2scan+rvv10 (spin) | 600 | Na5V3F12 | 11.881 | 35 | −160.12413 | 0.039 | 0.0208 |
| VASP | r2scan+rvv10 (spin) | 500 | Na4V2F8 | 12.216 | 15 | −109.83328 |  | 0.0703 |
| VASP | r2scan+rvv10 (spin) | 600 | Na4V2F8 | 12.020 | 11 | −109.83864 | 0.013 | 0.0055 |
| VASP | r2scan+rvv10 | 500 | Na4V2F8 | 12.020 | 14 | −104.44563 |  | 0.3310 |
| VASP | r2scan+rvv10 (spin) | 500 | Na4V2F8 | 12.020 | 14 | −109.86282 |  | 0.0094 |
| VASP | r2scan+rvv10 (spin) | 500 | Na4V2F8 | 12.020 | 14 | −109.86161 |  | 0.0095 |
| VASP | r2scan+rvv10 (spin) | 500 | Na8V4F16 | 12.020 | 10 | −219.78092 |  | 0.0785 |
| VASP | r2scan+rvv10 (spin) | 500 | Na4V2F8 | 12.020 | 18 | −109.86545 |  | 0.0085 |
| VASP | r2scan+rvv10 (spin) | 500 | Na8V4F16 | 12.020 | 10 | −219.78302 |  | 0.0777 |
| VASP | r2scan+rvv10 (spin) | 600 | Na8V4F16 | 11.977 | 7 | −219.75429 | −0.014 | 0.0027 |
| VASP | r2scan+rvv10 (spin) | 500 | Na3V4F12 | 12.827 | 4 | −166.29760 |  | 0.0886 |
| VASP | r2scan+rvv10 (spin) | 600 | Na3V4F12 | 12.648 | 7 | −166.32534 | −0.136 | 0.0040 |
| VASP | r2scan+rvv10 | 500 | Na3V4F12 | 12.648 | 8 | −157.19657 |  | 0.2672 |
| VASP | r2scan+rvv10 (spin) | 500 | Na3V4F12 | 12.648 | 8 | −166.32910 |  | 0.0090 |
| VASP | r2scan+rvv10 (spin) | 500 | Na3V4F12 | 12.648 | 18 | −166.30395 |  | 0.0529 |
| VASP | r2scan+rvv10 (spin) | 500 | Na6V8F24 | 12.648 | 6 | −332.28673 |  | 0.0282 |
| VASP | r2scan+rvv10 (spin) | 500 | Na6V8F24 | 12.648 | 14 | −332.63749 |  | 0.0513 |
| VASP | r2scan+rvv10 (spin) | 500 | Na3V4F12 | 12.646 | 11 | −166.31211 |  | 0.0948 |
| VASP | r2scan+rvv10 (spin) | 500 | Na3V4F12 | 12.648 | 7 | −166.31863 |  | 0.0096 |
| VASP | r2scan+rvv10 (spin) | 500 | Na3V4F12 | 12.646 | 11 | −166.31100 |  | 0.1115 |
| VASP | r2scan+rvv10 (spin) | 500 | Na3V4F12 | 12.646 | 10 | −166.29643 |  | 0.1349 |
| VASP | r2scan+rvv10 (spin) | 500 | Na3V4F12 | 12.646 | 10 | −166.30438 |  | 0.1350 |
| VASP | r2scan+rvv10 (spin) | 500 | Na3V4F12 | 12.646 | 11 | −166.29408 |  | 0.1192 |
| VASP | r2scan+rvv10 (spin) | 500 | Na3V4F12 | 12.646 | 11 | −166.24836 |  | 0.1602 |
| VASP | r2scan+rvv10 (spin) | 500 | Na3V4F12 | 12.646 | 20 | −166.27532 |  | 0.1530 |
| VASP | r2scan+rvv10 (spin) | 500 | Na3V4F12 | 12.646 | 20 | −166.28117 |  | 0.1475 |
| VASP | r2scan+rvv10 (spin) | 600 | Na3V4F12 | 12.648 | 18 | −166.33239 | −0.151 | 0.0045 |
| VASP | r2scan+rvv10 (spin) | 500 | Na6V2F12 | 12.198 | 10 | −148.85122 |  | 0.1943 |
| VASP | r2scan+rvv10 (spin) | 600 | Na6V2F12 | 11.981 | 8 | −148.86789 | 0.041 | 0.0228 |
| VASP | r2scan+rvv10 | 500 | Na6V2F12 | 11.981 | 10 | −145.17477 |  | 0.1894 |
| VASP | r2scan+rvv10 (spin) | 500 | Na6V2F12 | 11.981 | 10 | −148.87105 |  | 0.0482 |
| VASP | r2scan+rvv10 (spin) | 500 | Na6V2F12 | 11.981 | 10 | −148.86916 |  | 0.0815 |
| VASP | r2scan+rvv10 (spin) | 500 | Na12V4F24 | 11.981 | 6 | −297.74962 |  | 0.0848 |
| VASP | r2scan+rvv10 (spin) | 600 | Na6V2F12 | 11.981 | 32 | −148.87463 | 0.199 | 0.0757 |
| VASP | r2scan+rvv10 (spin) | 500 | Na2V4F12 | 12.268 | 9 | −161.45995 |  | 0.0619 |
| VASP | r2scan+rvv10 (spin) | 600 | Na2V4F12 | 12.090 | 9 | −161.47330 | −0.125 | 0.0185 |
| VASP | r2scan+rvv10 (spin) | 600 | Na2V4F12 | 12.090 | 24 | −161.46795 | −0.135 | 0.0159 |
| VASP | r2scan+rvv10 | 500 | Na2V4F12 | 12.090 | 15 | −153.17377 |  | 0.7083 |
| VASP | r2scan+rvv10 (spin) | 500 | Na2V4F12 | 12.090 | 15 | −161.47281 |  | 0.0143 |
| VASP | r2scan+rvv10 (spin) | 500 | Na2V4F12 | 12.090 | 15 | −161.10428 |  | 0.0669 |
| VASP | r2scan+rvv10 (spin) | 500 | Na2V4F12 | 12.090 | 15 | −161.39226 |  | 0.1075 |
| VASP | r2scan+rvv10 (spin) | 500 | Na4V8F24 | 12.090 | 14 | −322.78429 |  | 0.0642 |
| VASP | r2scan+rvv10 (spin) | 500 | Na4V8F24 | 12.090 | 14 | −322.82487 |  | 0.1152 |
| VASP | r2scan+rvv10 (spin) | 600 | Na2V4F12 | 12.090 | 32 | −161.46826 | −0.138 | 0.0157 |
